# Excerpts of the magnetic runs: V2CrGeF20 (part 3 of 5)

These runs are our DFT code's, and start from VASP's structure. Unless another functional is named they are based on r²SCAN, with a Hubbard U where the polymorph has one.

The nominal charges in V2CrGeF20 are V +5, Cr +6, Ge +4 and F -1.



Our DFT code, high-frequency dielectric tensor by linear response in HSE06, polymorph F2-16, and the hybrid's share of exact exchange
  2.293    0.000   -0.000
  0.000    2.167   -0.003
 -0.000   -0.003    2.194
3 / trace = 3 / 6.654 = 0.451

On the structure relaxed in r2SCAN+EpsX+D4, polymorph F2-16 (96 atoms, Cm, 13.741 Å³ an atom). The gaps are between the points of a coarse k-mesh, and so are upper limits
method and order                E (eV)         gap (eV)  net moment (μB)  moments (μB)
r2SCAN+EpsX+D4, lowest order    -118756.92677  6.6       0.0              Cr +0.85,+0.85,-0.85,-0.85
r2SCAN+EpsX+D4, parallel spins  -118756.92564  6.582     4.0              Cr +0.85,+0.85,+0.85,+0.85
HSE06+D4, lowest order          -118638.06825  2.779     0.0              Cr +0.79,+0.79,-0.79,-0.79

The lowest order's own cell after that relaxation, and its moments over 0.3 μB, polymorph F2-16
a =  10.7112   0.0438  -0.1007  (Å; length 10.712)
b =   0.0447 -11.3162  -0.0969  (Å; length 11.317)
c =  -2.7959   4.3731 -10.8195  (Å; length 12.000)
element  fractional position   moment (μB)
Cr       0.2442 0.0448 0.9785  +0.85
Cr       0.0561 0.4701 0.2264  +0.85
Cr       0.7442 0.0448 0.9785  -0.85
Cr       0.5561 0.4701 0.2264  -0.85

Starting structure, polymorph F2 (state F2-1), as r²SCAN+rVV10 relaxed it
atoms  volume (Å³ an atom)
48     13.714

Our DFT code, linear response in r²SCAN+U, polymorph F2, in a first state, with U in = Cr 4.0 eV, cell repeated 2×1×1
Crystal: 96 atoms, lattice volume = 1316.534 Å³
Cr (atom 44 and its equivalents): n₀ = 3.8662, χ₀ = -0.4637 eV⁻¹, χ = -0.1309 eV⁻¹, U = 5.482 eV
Cr (atom 45 and its equivalents): n₀ = 3.8630, χ₀ = -0.4643 eV⁻¹, χ = -0.1311 eV⁻¹, U = 5.475 eV

Our DFT code, linear response in r²SCAN+U, polymorph F2, in the lowest state of the search below, with U in = Cr 5.48 eV, cell repeated 2×1×1
Crystal: 96 atoms, lattice volume = 1316.534 Å³
Cr (atom 44 and its equivalents): n₀ = 3.8345, χ₀ = -0.4538 eV⁻¹, χ = -0.1293 eV⁻¹, U = 5.532 eV
Cr (atom 45 and its equivalents): n₀ = 3.8311, χ₀ = -0.4545 eV⁻¹, χ = -0.1295 eV⁻¹, U = 5.524 eV

U by element, polymorph F2. The U used comes from the state before the last search, as the mean over that element's sites, and the last column is how far it moves when recalculated in that search's lowest state
element  U used (eV)  from             change (eV)
Cr       5.48         linear response  0.05

Occupation-matrix control in r²SCAN+U, polymorph F2, Cr with 1 electrons: 5 of 5 starts converged (the shell has 5 high-spin fillings), and the lowest 5 are listed
start            above lowest (eV an ion)  gap (eV)  moments (μB)
↑ xy, ↓ none     0.0000                    1.34      F |m| 0.00 to 0.12 Cr +1.04,+1.04
↑ z2, ↓ none     0.0000                    1.34      F |m| 0.00 to 0.12 Cr +1.04,+1.04
↑ x2-y2, ↓ none  0.1985                    1.07      F |m| 0.00 to 0.12 Cr +1.05,+1.02
↑ yz, ↓ none     0.3997                    0.94      Cr +1.01,+1.01
↑ xz, ↓ none     0.3997                    0.95      Cr +1.02,+1.01

Our DFT code, U-ramping in r²SCAN+U, polymorph F2 (some columns)
ramp step   1: up U = 0.0000 eV  F+E_penalty+E_count = -59438.14548389 eV  (n_scf = 37, accepted)
ramp step   2: up U = 0.2500 eV  F+E_penalty+E_count = -59437.64278346 eV  (n_scf = 11, accepted)
ramp step   3: up U = 0.5000 eV  F+E_penalty+E_count = -59437.14086704 eV  (n_scf = 11, accepted)
ramp step   4: up U = 1.0000 eV  F+E_penalty+E_count = -59436.13945155 eV  (n_scf = 12, accepted)
ramp step   5: up U = 1.5000 eV  F+E_penalty+E_count = -59435.14138211 eV  (n_scf = 12, accepted)
ramp step   6: up U = 2.2500 eV  F+E_penalty+E_count = -59433.65093065 eV  (n_scf = 13, accepted)
ramp step   7: up U = 3.0000 eV  F+E_penalty+E_count = -59432.16910213 eV  (n_scf = 13, accepted)
ramp step   8: up U = 3.7500 eV  F+E_penalty+E_count = -59430.69681944 eV  (n_scf = 14, accepted)
ramp step   9: up U = 4.5000 eV  F+E_penalty+E_count = -59429.23533181 eV  (n_scf = 15, accepted)
ramp step  10: up U = 5.2500 eV  F+E_penalty+E_count = -59427.78640649 eV  (n_scf = 16, accepted)
ramp step  11: up U = 5.4800 eV  F+E_penalty+E_count = -59427.34496023 eV  (n_scf = 14, accepted)

The routes to the ground state at that U, polymorph F2. Each is named for its start, which the run is free to leave. The fillings tried have the nominal charge's count of electrons, or one within an electron of it. Where none of them beat the state that the search began with, an element's lowest filling is that state's
route                          E (eV)        gap (eV)  moments (μB)
lowest of all                  -59427.34496  1.333     F |m| 0.00 to 0.12 Cr +1.04,+1.04
each element's lowest filling  -59427.34496  1.334     F |m| 0.00 to 0.12 Cr +1.04,+1.04
Our code's search              -59427.34444  1.344     F |m| 0.00 to 0.12 Cr +1.04,-1.04
U-ramping                      -59427.34496  1.333     F |m| 0.00 to 0.12 Cr +1.04,+1.04

Unlike fillings after relaxation of the cell and atoms in r²SCAN+U+D4, polymorph F2. The spin orders are calculated on filling 1
state      atoms  volume (Å³ an atom)  space group  E (eV)        gap (eV)  moments (μB)
filling 1  48     14.231               Cm           -59429.25102  1.215     F |m| 0.00 to 0.13 Cr +1.07,+1.07
filling 2  48     14.196               Cm           -59428.91536  1.116     F |m| 0.00 to 0.13 Cr +1.07,+1.08

The same in HSE06+D4, polymorph F2
state      E (eV)        gap (eV)  moments (μB)
filling 1  -59319.39818  3.039     Cr +0.84,+0.85
filling 2  -59319.31208  3.04      Cr +0.84,+0.85

The primitive cell to which the supercells and wavevectors below refer, and its spins, polymorph F2
a =   5.4044   0.0022  -0.0011  (Å; length 5.404)
b =   0.0095  10.7221  -0.0258  (Å; length 10.722)
c =   2.7012   4.5790  11.7766  (Å; length 12.921)
element  fractional position   moment (μB)
Cr       0.1018 0.4408 0.7973  +1.07
Cr       0.2919 0.4012 0.4178  +1.07

Collinear spin orders in r²SCAN+U, polymorph F2: the lowest 13 of 13, each against parallel spins in its own supercell (rows of the matrix on the primitive cell)
supercell    spins  above parallel (meV a primitive cell)  gap (eV)
101/011/002  uudd   -0.342                                 1.24
101/010/002  uudd   -0.342                                 1.24
100/020/001  uudd   -0.001                                 1.20
100/010/002  uudd   0.003                                  1.20
100/011/002  uudd   0.003                                  1.20
101/010/002  uuud   0.044                                  1.24
101/010/002  uddu   0.081                                  1.24
101/011/002  uddu   0.081                                  1.24
100/010/002  uuud   0.220                                  1.20
100/011/002  uddu   0.434                                  1.21
100/010/002  uddu   0.434                                  1.21
100/010/001  ud     0.438                                  1.21
100/020/001  uddu   0.438                                  1.21

The order that is called the lowest from here on, polymorph F2
uudd in 101/010/002
It lies 0.000 meV a primitive cell above uudd in 101/011/002, and is taken because a near-tie goes to the earlier supercell in a fixed list, and to parallel spins.

Heisenberg fit, E = −Σ J s·s′ over pairs of unit spins within 10.19 Å, polymorph F2: 13 orders, rms energy 0.285 meV, rms miss of an order that is left out 0.001 meV
pair   distance (Å)  pairs a cell  J (meV)  error (meV)
Cr–Cr  4.96–4.97     1             0.214    0.000
Cr–Cr  5.40–5.40     2             -0.087   0.000
Cr–Cr  7.34–7.34     2             0.002    0.000
Cr–Cr  8.16–8.16     2             0.001    0.000
Cr–Cr  9.67–9.67     1             -0.000   0.000

Our DFT code, HSE06, polymorph F2, the lowest order, run in supercell 101/010/002
Crystal: 96 atoms, lattice volume = 1366.167 Å³
Magnetization: 0.0000 μB (388.0000 up, 388.0000 down)
Absolute magnetization: 5.4396 μB (∫|ρ↑−ρ↓|, with the PAW one-centre terms)
E sigma→0 (E₀):  -118631.890845 eV

Our DFT code, HSE06, polymorph F2, a rival (uu in 100/010/001), run in supercell 101/010/002
Crystal: 96 atoms, lattice volume = 1366.167 Å³
Magnetization: 4.0000 μB (390.0000 up, 386.0000 down)
Absolute magnetization: 5.4517 μB (∫|ρ↑−ρ↓|, with the PAW one-centre terms)
E sigma→0 (E₀):  -118631.888762 eV


Classical Monte Carlo on the fitted couplings, without anisotropy, polymorph F2. The order parameter m is the root of the spins' share in their strongest wavevector, and the other columns are the largest cell's. χ is from the net moment's mean square with nothing subtracted, so in a cell with a net moment it grows with the cell
T (K)   m, 480 spins  m, 1344 spins  m, 4000 spins  C (k_B a spin)  χ (μB/T a spin)  net moment / saturation  wavevector
0.0305  0.403         0.362          0.339          0.97            0.136            0.002                    0.5 0.5 0.2
0.0405  0.400         0.337          0.286          0.93            0.124            0.002                    0.5 0.4 0.6
0.0537  0.390         0.345          0.255          1.04            0.126            0.002                    0.5 0.5 0.3
0.0713  0.403         0.336          0.233          1.01            0.127            0.003                    0.5 0.5 0.3
0.0946  0.383         0.292          0.223          0.91            0.16             0.004                    0.5 0.4 0.9
0.126   0.373         0.285          0.204          1.01            0.126            0.004                    0.5 0.4 0.1
0.167   0.382         0.290          0.201          0.95            0.137            0.004                    0.5 0.4 0.8

Peaks in that Monte Carlo, polymorph F2
spins  peak of m's variance (K)  maximum of smoothed C (K)  its height (k_B a spin)
480    0.08                      0.517                      1.10
1344   0.04                      0.338                      1.17
4000   0.07                      0.273                      1.13
peak of m's variance for 8 sets of couplings drawn from the fit's errors, each cooled through half as many temperatures, 480 spins (K): 0.05, 0.13, 0.04, 0.07, 0.07, 0.05, 0.12, 0.05
their standard deviation (K): 0.03
m at the lowest temperature (0.0305 K), from the smallest cell to the largest: 0.403, 0.362, 0.339
the largest cell's strongest wavevector at the 12 temperatures below the peak: 0.5 0.5 0.3 at 4; 0.5 0.5 0.2 at 2; 0.5 0.5 0.1 at 2; 0.5 0.4 0.6 at 2; others at 2
its highest m there: 0.339, too low to establish an order with one wavevector

The lowest order after its own relaxation in r²SCAN+U+D4, polymorph F2. A supercell has its own k-mesh, so this energy doesn't compare with the primitive cell's
state         atoms  volume (Å³ an atom)  space group  E (eV)         gap (eV)  moments (μB)
lowest order  96     14.231               Cm           -118858.50369  1.237     F |m| 0.00 to 0.13 Cr +1.07,+1.07,-1.07,-1.07


Our DFT code, the lowest of the runs with spin–orbit coupling, polymorph F2. Fully relativistic potentials give this energy a zero of its own.
  R²SCAN+U gives a shell that isn't half full too little orbital moment, in an f shell by several times, so its orbital and total
  moments here are unreliable
Magnetization: |M| = 0.0000 μB,  M = (+0.0000, -0.0000, -0.0000) μB
E sigma→0 (E₀):  -118829.465034 eV
--- Hubbard shell moments (per corrected site; Tr N in electrons; μ in μ_B) ---
  shell 0 (Cr): Tr N=3.8295  μ_S=(+0.0011, -1.3148, -0.0290)  μ_L=(-0.0000, +0.0278, +0.0033)  μ=(+0.0010, -1.2870, -0.0257)
  shell 1 (Cr): Tr N=3.8261  μ_S=(+0.0011, -1.3126, -0.0288)  μ_L=(-0.0000, +0.0286, -0.0022)  μ=(+0.0010, -1.2840, -0.0310)
  shell 2 (Cr): Tr N=3.8295  μ_S=(-0.0011, +1.3148, +0.0290)  μ_L=(+0.0000, -0.0278, -0.0033)  μ=(-0.0010, +1.2870, +0.0257)
  shell 3 (Cr): Tr N=3.8261  μ_S=(-0.0011, +1.3126, +0.0288)  μ_L=(+0.0000, -0.0286, +0.0022)  μ=(-0.0010, +1.2840, +0.0310)



Our DFT code, high-frequency dielectric tensor by linear response in HSE06, polymorph F2, and the hybrid's share of exact exchange
  2.243   -0.000   -0.002
 -0.000    2.107   -0.016
 -0.002   -0.016    2.169
3 / trace = 3 / 6.519 = 0.46

On the structure relaxed in r2SCAN+EpsX+D4, polymorph F2 (96 atoms, Cm, 14.02 Å³ an atom). The gaps are between the points of a coarse k-mesh, and so are upper limits
method and order                E (eV)         gap (eV)  net moment (μB)  moments (μB)
r2SCAN+EpsX+D4, lowest order    -118754.93134  6.974     0.0              Cr +0.85,+0.85,-0.85,-0.85
r2SCAN+EpsX+D4, parallel spins  -118754.93025  6.952     4.0              Cr +0.85,+0.85,+0.85,+0.85
HSE06+D4, lowest order          -118638.26526  3.272     0.0              Cr +0.79,+0.79,-0.79,-0.79

The lowest order's own cell after that relaxation, and its moments over 0.3 μB, polymorph F2
a =   0.0026  10.6485  -0.0304  (Å; length 10.649)
b = -10.6951   0.0024  -0.0015  (Å; length 10.695)
c =  -2.6736   4.5419  11.8050  (Å; length 12.928)
element  fractional position   moment (μB)
Cr       0.4395 0.0499 0.7986  +0.85
Cr       0.4016 0.1453 0.4173  +0.85
Cr       0.4395 0.5499 0.7986  -0.85
Cr       0.4016 0.6453 0.4173  -0.85

Starting structure, polymorph F3-16, from a relaxation in r²SCAN+rVV10 that didn't meet its tolerances
atoms  volume (Å³ an atom)
48     13.524

Our DFT code, linear response in r²SCAN+U, polymorph F3-16, in a first state, with U in = Cr 4.0 eV, cell repeated 2×1×1
Crystal: 96 atoms, lattice volume = 1298.272 Å³
Cr (atom 44 and its equivalents): n₀ = 3.8632, χ₀ = -0.4661 eV⁻¹, χ = -0.1306 eV⁻¹, U = 5.511 eV
Cr (atom 45 and its equivalents): n₀ = 3.8599, χ₀ = -0.4619 eV⁻¹, χ = -0.1319 eV⁻¹, U = 5.418 eV

Our DFT code, linear response in r²SCAN+U, polymorph F3-16, in the lowest state of the search below, with U in = Cr 5.46 eV, cell repeated 2×1×1
Crystal: 96 atoms, lattice volume = 1298.272 Å³
Cr (atom 44 and its equivalents): n₀ = 3.8319, χ₀ = -0.4561 eV⁻¹, χ = -0.1291 eV⁻¹, U = 5.556 eV
Cr (atom 45 and its equivalents): n₀ = 3.8274, χ₀ = -0.4521 eV⁻¹, χ = -0.1303 eV⁻¹, U = 5.460 eV

U by element, polymorph F3-16. The U used comes from the state before the last search, as the mean over that element's sites, and the last column is how far it moves when recalculated in that search's lowest state
element  U used (eV)  from             change (eV)
Cr       5.46         linear response  0.05

Occupation-matrix control in r²SCAN+U, polymorph F3-16, Cr with 1 electrons: 5 of 5 starts converged (the shell has 5 high-spin fillings), and the lowest 5 are listed
start            above lowest (eV an ion)  gap (eV)  moments (μB)
↑ xy, ↓ none     0.0000                    1.34      F |m| 0.00 to 0.12 Cr +1.05,+1.02
↑ z2, ↓ none     0.0000                    1.34      F |m| 0.00 to 0.12 Cr +1.05,+1.02
↑ x2-y2, ↓ none  0.1803                    1.24      F |m| 0.00 to 0.12 Cr +1.04,+1.02
↑ yz, ↓ none     0.3744                    1.08      Cr +1.03,+1.02
↑ xz, ↓ none     0.3745                    1.06      Cr +1.03,+1.02

Our DFT code, U-ramping in r²SCAN+U, polymorph F3-16 (some columns)
ramp step   1: up U = 0.0000 eV  F+E_penalty+E_count = -59437.81172297 eV  (n_scf = 27, accepted)
ramp step   2: up U = 0.2500 eV  F+E_penalty+E_count = -59437.30895220 eV  (n_scf = 11, accepted)
ramp step   3: up U = 0.5000 eV  F+E_penalty+E_count = -59436.80699630 eV  (n_scf = 11, accepted)
ramp step   4: up U = 1.0000 eV  F+E_penalty+E_count = -59435.80558324 eV  (n_scf = 12, accepted)
ramp step   5: up U = 1.5000 eV  F+E_penalty+E_count = -59434.80760987 eV  (n_scf = 12, accepted)
ramp step   6: up U = 2.2500 eV  F+E_penalty+E_count = -59433.31744716 eV  (n_scf = 14, accepted)
ramp step   7: up U = 3.0000 eV  F+E_penalty+E_count = -59431.83604381 eV  (n_scf = 14, accepted)
ramp step   8: up U = 3.7500 eV  F+E_penalty+E_count = -59430.36427545 eV  (n_scf = 15, accepted)
ramp step   9: up U = 4.5000 eV  F+E_penalty+E_count = -59428.90331887 eV  (n_scf = 16, accepted)
ramp step  10: up U = 5.2500 eV  F+E_penalty+E_count = -59427.45480689 eV  (n_scf = 17, accepted)
ramp step  11: up U = 5.4600 eV  F+E_penalty+E_count = -59427.05175108 eV  (n_scf = 15, accepted)

The routes to the ground state at that U, polymorph F3-16. Each is named for its start, which the run is free to leave. The fillings tried have the nominal charge's count of electrons, or one within an electron of it. Where none of them beat the state that the search began with, an element's lowest filling is that state's
route                          E (eV)        gap (eV)  moments (μB)
lowest of all                  -59427.05175  1.336     F |m| 0.00 to 0.12 Cr +1.05,+1.02
each element's lowest filling  -59427.05174  1.341     F |m| 0.00 to 0.12 Cr +1.05,+1.02
Our code's search              -59427.0507   1.341     F |m| 0.00 to 0.12 Cr +1.05,-1.02
U-ramping                      -59427.05175  1.336     F |m| 0.00 to 0.12 Cr +1.05,+1.02

Unlike fillings after relaxation of the cell and atoms in r²SCAN+U+D4, polymorph F3-16. The spin orders are calculated on filling 1
state      atoms  volume (Å³ an atom)  space group  E (eV)        gap (eV)  moments (μB)
filling 1  48     14.242               P1           -59429.02874  1.203     F |m| 0.00 to 0.13 Cr +1.08,+1.05
filling 2  48     14.234               P1           -59428.73679  1.067     F |m| 0.00 to 0.13 Cr +1.08,+1.08

The same in HSE06+D4, polymorph F3-16
state      E (eV)        gap (eV)  moments (μB)
filling 1  -59319.28748  2.877     Cr +0.85,+0.84
filling 2  -59319.1922   2.733     Cr +0.85,+0.85

The primitive cell to which the supercells and wavevectors below refer, and its spins, polymorph F3-16
a =   5.3935  -0.0058  -0.0177  (Å; length 5.394)
b =  -0.0774  10.7228  -0.3715  (Å; length 10.730)
c =  -2.5150  -4.7135  11.9919  (Å; length 13.128)
element  fractional position   moment (μB)
Cr       0.9574 0.5594 0.8701  +1.08
Cr       0.9096 0.0101 0.7802  +1.05

Collinear spin orders in r²SCAN+U, polymorph F3-16: the lowest 14 of 19, each against parallel spins in its own supercell (rows of the matrix on the primitive cell)
supercell    spins  above parallel (meV a primitive cell)  gap (eV)
200/010/001  uudd   -0.386                                 1.22
101/010/002  uudd   -0.386                                 1.22
101/011/002  uddu   -0.268                                 1.22
110/020/001  uddu   -0.268                                 1.22
100/010/002  uudd   -0.000                                 1.19
100/011/002  uddu   0.120                                  1.19
100/020/001  uddu   0.120                                  1.19
101/010/002  uuud   0.161                                  1.19
101/011/002  uuud   0.161                                  1.19
101/011/002  uudd   0.260                                  1.22
110/020/001  uudd   0.260                                  1.22
101/010/002  uddu   0.377                                  1.22
200/010/001  uddu   0.377                                  1.22
100/011/002  uuud   0.395                                  1.19

The order that is called the lowest from here on, polymorph F3-16
uudd in 101/010/002
It lies 0.000 meV a primitive cell above uudd in 200/010/001, and is taken because a near-tie goes to the earlier supercell in a fixed list, and to parallel spins.


Our DFT code, HSE06, polymorph F3-16, the lowest order, run in supercell 101/010/002
Crystal: 96 atoms, lattice volume = 1367.188 Å³
Magnetization: 0.0000 μB (388.0000 up, 388.0000 down)
Absolute magnetization: 5.4396 μB (∫|ρ↑−ρ↓|, with the PAW one-centre terms)
E sigma→0 (E₀):  -118631.598660 eV

Our DFT code, HSE06, polymorph F3-16, a rival (uu in 100/010/001), run in supercell 101/010/002
Crystal: 96 atoms, lattice volume = 1367.188 Å³
Magnetization: 4.0000 μB (390.0000 up, 386.0000 down)
Absolute magnetization: 5.4516 μB (∫|ρ↑−ρ↓|, with the PAW one-centre terms)
E sigma→0 (E₀):  -118631.596194 eV


No Monte Carlo for polymorph F3-16, as the fit doesn't determine the couplings: it misses an order that is left out by over two fifths of the rms energy
range of the orders' energies, a spin, over k_B (K): 6.82

The lowest order after its own relaxation in r²SCAN+U+D4, polymorph F3-16. A supercell has its own k-mesh, so this energy doesn't compare with the primitive cell's
state         atoms  volume (Å³ an atom)  space group  E (eV)         gap (eV)  moments (μB)
lowest order  96     14.242               P1           -118858.05899  1.221     F |m| 0.00 to 0.13 Cr +1.08,+1.05,-1.08,-1.05


Our DFT code, the lowest of the runs with spin–orbit coupling, polymorph F3-16. Fully relativistic potentials give this energy a zero of its own.
  R²SCAN+U gives a shell that isn't half full too little orbital moment, in an f shell by several times, so its orbital and total
  moments here are unreliable
Magnetization: |M| = 0.0000 μB,  M = (+0.0000, +0.0000, -0.0000) μB
E sigma→0 (E₀):  -118828.973592 eV
--- Hubbard shell moments (per corrected site; Tr N in electrons; μ in μ_B) ---
  shell 0 (Cr): Tr N=3.8264  μ_S=(+1.3175, +0.0125, -0.0095)  μ_L=(-0.0290, -0.0006, -0.0001)  μ=(+1.2885, +0.0119, -0.0096)
  shell 1 (Cr): Tr N=3.8226  μ_S=(+1.2747, +0.0121, -0.0092)  μ_L=(-0.0285, +0.0002, +0.0004)  μ=(+1.2463, +0.0123, -0.0088)
  shell 2 (Cr): Tr N=3.8264  μ_S=(-1.3175, -0.0125, +0.0095)  μ_L=(+0.0290, +0.0006, +0.0001)  μ=(-1.2885, -0.0119, +0.0096)
  shell 3 (Cr): Tr N=3.8226  μ_S=(-1.2747, -0.0121, +0.0092)  μ_L=(+0.0285, -0.0002, -0.0004)  μ=(-1.2463, -0.0123, +0.0088)

Our DFT code, high-frequency dielectric tensor by linear response in HSE06, polymorph F3-16, and the hybrid's share of exact exchange
  2.245    0.002    0.002
  0.002    2.136    0.002
  0.002    0.002    2.152
3 / trace = 3 / 6.534 = 0.459

On the structure relaxed in r2SCAN+EpsX+D4, polymorph F3-16 (96 atoms, P1, 14.074 Å³ an atom). The gaps are between the points of a coarse k-mesh, and so are upper limits
method and order                E (eV)         gap (eV)  net moment (μB)  moments (μB)
r2SCAN+EpsX+D4, lowest order    -118754.51267  6.918     0.0              Cr +0.85,+0.85,-0.85,-0.85
r2SCAN+EpsX+D4, parallel spins  -118754.51142  6.896     4.0              Cr +0.85,+0.85,+0.85,+0.85
HSE06+D4, lowest order          -118638.0705   3.11      0.0              Cr +0.79,+0.79,-0.79,-0.79

The lowest order's own cell after that relaxation, and its moments over 0.3 μB, polymorph F3-16
a =  -0.0991  10.6974  -0.4007  (Å; length 10.705)
b = -10.6790   0.0346   0.0483  (Å; length 10.679)
c =   2.8455  -4.7461  11.9920  (Å; length 13.207)
element  fractional position   moment (μB)
Cr       0.5591 0.4572 0.8708  +0.85
Cr       0.0085 0.4363 0.7809  +0.85
Cr       0.5590 0.9572 0.8708  -0.85
Cr       0.0084 0.9362 0.7808  -0.85

Starting structure, polymorph F3 (state F3-1), as r²SCAN+rVV10 relaxed it
atoms  volume (Å³ an atom)
48     13.915

Our DFT code, linear response in r²SCAN+U, polymorph F3, in a first state, with U in = Cr 4.0 eV, cell repeated 2×1×1
Crystal: 96 atoms, lattice volume = 1335.828 Å³
Cr (atom 44 and its equivalents): n₀ = 3.8629, χ₀ = -0.4645 eV⁻¹, χ = -0.1311 eV⁻¹, U = 5.475 eV
Cr (atom 45 and its equivalents): n₀ = 3.8608, χ₀ = -0.4686 eV⁻¹, χ = -0.1313 eV⁻¹, U = 5.483 eV

Our DFT code, linear response in r²SCAN+U, polymorph F3, in the lowest state of the search below, with U in = Cr 5.48 eV, cell repeated 2×1×1
Crystal: 96 atoms, lattice volume = 1335.828 Å³
Cr (atom 44 and its equivalents): n₀ = 3.8310, χ₀ = -0.4546 eV⁻¹, χ = -0.1294 eV⁻¹, U = 5.530 eV
Cr (atom 45 and its equivalents): n₀ = 3.8290, χ₀ = -0.4585 eV⁻¹, χ = -0.1297 eV⁻¹, U = 5.530 eV

U by element, polymorph F3. The U used comes from the state before the last search, as the mean over that element's sites, and the last column is how far it moves when recalculated in that search's lowest state
element  U used (eV)  from             change (eV)
Cr       5.48         linear response  0.05

Occupation-matrix control in r²SCAN+U, polymorph F3, Cr with 1 electrons: 5 of 5 starts converged (the shell has 5 high-spin fillings), and the lowest 5 are listed
start            above lowest (eV an ion)  gap (eV)  moments (μB)
↑ xy, ↓ none     0.0000                    1.09      F |m| 0.00 to 0.12 Cr +1.04,+1.04
↑ z2, ↓ none     0.0000                    1.09      F |m| 0.00 to 0.12 Cr +1.04,+1.04
↑ yz, ↓ none     0.3858                    0.89      Cr +1.02,+1.02
↑ xz, ↓ none     0.3858                    0.90      Cr +1.02,+1.02
↑ x2-y2, ↓ none  0.3859                    0.91      Cr +1.02,+1.02

Our DFT code, U-ramping in r²SCAN+U, polymorph F3 (some columns)
ramp step   1: up U = 0.0000 eV  F+E_penalty+E_count = -59438.09427390 eV  (n_scf = 26, accepted)
ramp step   2: up U = 0.2500 eV  F+E_penalty+E_count = -59437.59174812 eV  (n_scf = 11, accepted)
ramp step   3: up U = 0.5000 eV  F+E_penalty+E_count = -59437.09001076 eV  (n_scf = 11, accepted)
ramp step   4: up U = 1.0000 eV  F+E_penalty+E_count = -59436.08896568 eV  (n_scf = 12, accepted)
ramp step   5: up U = 1.5000 eV  F+E_penalty+E_count = -59435.09128248 eV  (n_scf = 12, accepted)
ramp step   6: up U = 2.2500 eV  F+E_penalty+E_count = -59433.60144047 eV  (n_scf = 13, accepted)
ramp step   7: up U = 3.0000 eV  F+E_penalty+E_count = -59432.12025958 eV  (n_scf = 14, accepted)
ramp step   8: up U = 3.7500 eV  F+E_penalty+E_count = -59430.64866558 eV  (n_scf = 14, accepted)
ramp step   9: up U = 4.5000 eV  F+E_penalty+E_count = -59429.18790910 eV  (n_scf = 16, accepted)
ramp step  10: up U = 5.2500 eV  F+E_penalty+E_count = -59427.73975360 eV  (n_scf = 17, accepted)
ramp step  11: up U = 5.4800 eV  F+E_penalty+E_count = -59427.29854911 eV  (n_scf = 15, accepted)

The routes to the ground state at that U, polymorph F3. Each is named for its start, which the run is free to leave. The fillings tried have the nominal charge's count of electrons, or one within an electron of it. Where none of them beat the state that the search began with, an element's lowest filling is that state's
route                          E (eV)        gap (eV)  moments (μB)
lowest of all                  -59427.29895  1.103     F |m| 0.00 to 0.12 Cr +1.04,-1.05
each element's lowest filling  -59427.29855  1.083     F |m| 0.00 to 0.12 Cr +1.04,+1.05
Our code's search              -59427.29895  1.103     F |m| 0.00 to 0.12 Cr +1.04,-1.05
U-ramping                      -59427.29855  1.081     F |m| 0.00 to 0.12 Cr +1.04,+1.05

The state that goes on, after relaxation of the cell and atoms in r²SCAN+U+D4, polymorph F3
state      atoms  volume (Å³ an atom)  space group  E (eV)        gap (eV)  moments (μB)
filling 1  48     14.502               Cm           -59429.20658  0.971     F |m| 0.00 to 0.13 Cr +1.07,+1.08

The primitive cell to which the supercells and wavevectors below refer, and its spins, polymorph F3
a =   5.4052   0.0047  -0.0018  (Å; length 5.405)
b =  -0.0078  10.6550   0.0296  (Å; length 10.655)
c =  -2.6969  -3.8647  12.0770  (Å; length 12.964)
element  fractional position   moment (μB)
Cr       0.0730 0.4225 0.1226  +1.07
Cr       0.7207 0.6050 0.4170  +1.08

Collinear spin orders in r²SCAN+U, polymorph F3: the lowest 14 of 15, each against parallel spins in its own supercell (rows of the matrix on the primitive cell)
supercell    spins  above parallel (meV a primitive cell)  gap (eV)
101/010/002  uudd   -0.509                                 0.99
101/011/002  uudd   -0.509                                 0.99
101/010/002  uddu   -0.503                                 0.99
101/011/002  uddu   -0.503                                 0.99
100/010/001  ud     -0.349                                 0.98
100/010/002  uddu   -0.349                                 0.98
100/020/001  uddu   -0.349                                 0.98
100/011/002  uddu   -0.349                                 0.98
101/011/002  uuud   -0.332                                 0.98
101/010/002  uuud   -0.332                                 0.98
100/011/002  uuud   -0.175                                 0.97
100/010/002  uuud   -0.174                                 0.97
100/010/002  uudd   -0.001                                 0.97
100/020/001  uudd   -0.001                                 0.97

The order that is called the lowest from here on, polymorph F3
uudd in 101/010/002

Heisenberg fit, E = −Σ J s·s′ over pairs of unit spins within 11.02 Å, polymorph F3: 15 orders, rms energy 0.346 meV, rms miss of an order that is left out 0.004 meV
pair   distance (Å)  pairs a cell  J (meV)         error (meV)
Cr–Cr  4.54–4.54     2             -0.087          0.001
Cr–Cr  5.41–5.41     2             -0.083          0.001
Cr–Cr  8.89–8.89     2             not determined
Cr–Cr  9.71–9.71     1             0.000           0.001
Cr–Cr  10.43–10.43   1             -0.000          0.001
Cr–Cr  10.65–10.66   2             -0.000          0.000
Cr–Cr  10.81–10.81   4             -0.000          0.001

Our DFT code, HSE06, polymorph F3, the lowest order, run in supercell 101/010/002
Crystal: 96 atoms, lattice volume = 1392.213 Å³
Magnetization: 0.0000 μB (388.0000 up, 388.0000 down)
Absolute magnetization: 5.4461 μB (∫|ρ↑−ρ↓|, with the PAW one-centre terms)
E sigma→0 (E₀):  -118631.739754 eV

Our DFT code, HSE06, polymorph F3, a rival (uddu in 101/010/002), run in supercell 101/010/002
Crystal: 96 atoms, lattice volume = 1392.213 Å³
Magnetization: 0.0000 μB (388.0000 up, 388.0000 down)
Absolute magnetization: 5.4460 μB (∫|ρ↑−ρ↓|, with the PAW one-centre terms)
E sigma→0 (E₀):  -118631.739746 eV

That rival above the lowest order, polymorph F3. It is the closest among the orders that fit one supercell with the lowest, kept their moments before the hybrid and differ from it in the fitted pairs' alignments. The hybrid's difference is rounded to a hundredth of a meV
functional  meV a primitive cell
r²SCAN+U    0.006
HSE06       0.000
other orders that lie below that rival in r²SCAN+U and weren't run in HSE06: 1, the nearest within 0.000 meV of the lowest

Classical Monte Carlo on the fitted couplings, without anisotropy, polymorph F3. Those that aren't determined keep the damped fit's own values. The order parameter m is the root of the spins' share in their strongest wavevector, and the other columns are the largest cell's. χ is from the net moment's mean square with nothing subtracted, so in a cell with a net moment it grows with the cell
T (K)   m, 480 spins  m, 1344 spins  m, 3200 spins  C (k_B a spin)  χ (μB/T a spin)  net moment / saturation  wavevector
0.0263  0.388         0.562          0.582          0.87            0.117            0.002                    0.4 0.5 0.25
0.0349  0.352         0.327          0.301          0.97            0.108            0.002                    0.4 0.5 0.375
0.0464  0.314         0.279          0.284          1.12            0.114            0.002                    0.4 0.5 0.375
0.0615  0.313         0.260          0.212          0.98            0.127            0.003                    0.4 0.5 0.25
0.0816  0.302         0.235          0.174          1.05            0.11             0.003                    0.4 0.5 0.375
0.108   0.288         0.207          0.161          1.08            0.107            0.003                    0.4 0.5 0.375
0.144   0.274         0.198          0.129          1.31            0.114            0.004                    0.4 0.5 0.375
0.191   0.258         0.175          0.116          1.07            0.111            0.005                    0.4 0.4 0.5
0.253   0.231         0.154          0.101          0.98            0.119            0.005                    0.4 0.6 0.25
0.336   0.206         0.133          0.091          0.86            0.103            0.006                    0.4 0.6 0.25
